# A pull to the peak of the stress for S1: Ga3CoCl6

Its self-consistent runs, the preliminary ones and those for corrections included. Energies and band edges depend on the cutoff and k-points, and different programs and functionals share no zero. A gap that is reported also takes in k-points off these meshes
| Program | Functional | Cutoff (eV) | Cell | Å³/atom | k-points | Energy (eV) | Band edges on its mesh (eV) | Pressure (GPa) | Largest force (eV/Å) |
| --- | --- | --- | --- | --- | --- | --- | --- | --- | --- |
| Our DFT code | r2scan+rvv10 | 500 | Co1Ga3Cl6 | 21.204 | 12 | −23005.64199 | 4.8862 6.9909 | 0.003 | 0.0071 |
| Our DFT code | r2scan+rvv10 | 500 | Co1Ga3Cl6 | 21.204 | 34 | −23005.64203 | 4.9080 6.9688 | 0.003 | 0.0071 |
| Our DFT code | r2scan+rvv10 | 500 | Co1Ga3Cl6 | 21.297 | 19 | −23005.63813 | 4.8535 6.9447 | −0.083 | 0.0016 |
| Our DFT code | r2scan+rvv10 | 500 | Co1Ga3Cl6 | 21.600 | 19 | −23005.63398 | 4.6623 6.7270 | −0.603 | 0.0012 |
| Our DFT code | r2scan+rvv10 | 500 | Co1Ga3Cl6 | 21.353 | 19 | −23005.63834 | 4.8169 6.9032 | −0.186 | 0.0005 |
| Our DFT code | r2scan+rvv10 | 500 | Co1Ga3Cl6 | 21.352 | 19 | −23005.63834 | 4.8181 6.9046 | −0.180 | 0.0009 |
| Our DFT code | r2scan+rvv10 | 500 | Co1Ga3Cl6 | 21.786 | 19 | −23005.59025 | 4.5844 6.6398 | −0.543 | 0.0015 |
| Our DFT code | r2scan+rvv10 | 500 | Co1Ga3Cl6 | 21.808 | 19 | −23005.59033 | 4.5706 6.6244 | −0.575 | 0.0013 |
| Our DFT code | r2scan+rvv10 | 500 | Co1Ga3Cl6 | 21.825 | 19 | −23005.59034 | 4.5602 6.6128 | −0.604 | 0.0008 |
| Our DFT code | r2scan+rvv10 | 500 | Co1Ga3Cl6 | 22.442 | 19 | −23005.46843 | 4.2384 6.2484 | −0.891 | 0.0016 |
| Our DFT code | r2scan+rvv10 | 500 | Co1Ga3Cl6 | 22.458 | 19 | −23005.46845 | 4.2287 6.2381 | −0.912 | 0.0007 |
| Our DFT code | r2scan+rvv10 | 500 | Co1Ga3Cl6 | 23.078 | 19 | −23005.31556 | 3.9176 5.8877 | −1.037 | 0.0003 |
| Our DFT code | r2scan+rvv10 | 500 | Co1Ga3Cl6 | 23.684 | 19 | −23005.15857 | 3.6206 5.5598 | −1.078 | 0.0024 |
| Our DFT code | r2scan+rvv10 | 500 | Co1Ga3Cl6 | 23.622 | 19 | −23005.15880 | 3.6534 5.5967 | −0.997 | 0.0038 |
| Our DFT code | r2scan+rvv10 | 500 | Co1Ga3Cl6 | 22.770 | 19 | −23005.39399 | 4.0709 6.0600 | −0.991 | 0.0002 |
| Our DFT code | r2scan+rvv10 | 500 | Co1Ga3Cl6 | 23.352 | 19 | −23005.23619 | 3.7839 5.7388 | −1.022 | 0.0022 |
| Our DFT code | r2scan+rvv10 | 500 | Co1Ga3Cl6 | 22.925 | 19 | −23005.35505 | 3.9940 5.9732 | −1.016 | 0.0013 |
